# A pull to the peak of the stress for F1-38: ZnFeNiI6

Its self-consistent runs, the preliminary ones and those for corrections included. Energies and band edges depend on the cutoff and k-points, and different programs and functionals share no zero. A gap that is reported also takes in k-points off these meshes
| Program | Functional | Cutoff (eV) | Cell | Å³/atom | k-points | Energy (eV) | Band edges on its mesh (eV) | Pressure (GPa) | Largest force (eV/Å) |
| --- | --- | --- | --- | --- | --- | --- | --- | --- | --- |
| Our DFT code | r2scan+rvv10 (spin) | 500 | Zn4Ni4Fe4I24 | 33.235 | 9 | −235253.22173 | 6.4017 7.0015 | −0.248 | 0.0584 |
| Our DFT code | r2scan+rvv10 (spin) | 500 | Zn4Ni4Fe4I24 | 33.006 | 14 | −235253.23333 | 6.5002 7.0859 | 0.001 | 0.0012 |
| Our DFT code | r2scan+rvv10 (spin) | 500 | Zn4Ni4Fe4I24 | 33.006 | 29 | −235253.23338 | 6.5003 7.0859 | 0.001 | 0.0012 |
| Our DFT code | r2scan+rvv10 (spin) | 500 | Zn4Ni4Fe4I24 | 33.006 | 16 | −235253.23349 | 6.5003 7.0865 | 0.001 | 0.0012 |
| Our DFT code | r2scan+rvv10 (spin) | 500 | Zn4Ni4Fe4I24 | 33.149 | 14 | −235253.21474 | 6.4370 7.0270 | −0.156 | 0.0014 |
| Our DFT code | r2scan+rvv10 (spin) | 500 | Zn4Ni4Fe4I24 | 33.601 | 14 | −235253.20472 | 6.2610 6.8627 | −0.350 | 0.0008 |
| Our DFT code | r2scan+rvv10 (spin) | 500 | Zn4Ni4Fe4I24 | 33.283 | 14 | −235253.20150 | 6.3682 6.9766 | −0.349 | 0.0007 |
| Our DFT code | r2scan+rvv10 (spin) | 500 | Zn4Ni4Fe4I24 | 33.148 | 14 | −235253.21200 | 6.4389 7.0290 | −0.154 | 0.0020 |
| Our DFT code | r2scan+rvv10 (spin) | 500 | Zn4Ni4Fe4I24 | 33.124 | 14 | −235253.21493 | 6.4445 7.0361 | −0.167 | 0.0021 |
| Our DFT code | r2scan+rvv10 (spin) | 500 | Zn4Ni4Fe4I24 | 33.456 | 14 | −235252.95203 | 6.2862 6.8936 | −0.588 | 0.0016 |
| Our DFT code | r2scan+rvv10 (spin) | 500 | Zn4Ni4Fe4I24 | 33.577 | 14 | −235252.95261 | 6.2410 6.8498 | −0.622 | 0.0009 |
| Our DFT code | r2scan+rvv10 (spin) | 500 | Zn4Ni4Fe4I24 | 34.140 | 14 | −235252.20575 | 5.9880 6.6126 | −1.010 | 0.0018 |
| Our DFT code | r2scan+rvv10 (spin) | 500 | Zn4Ni4Fe4I24 | 34.315 | 14 | −235252.20744 | 5.9215 6.5514 | −1.074 | 0.0014 |
| Our DFT code | r2scan+rvv10 (spin) | 500 | Zn4Ni4Fe4I24 | 35.015 | 14 | −235251.48494 |  | −0.473 | 0.0100 |
| Our DFT code | r2scan+rvv10 (spin) | 500 | Zn4Ni4Fe4I24 | 35.168 | 14 | −235250.59138 |  | −0.570 | 0.0079 |
| Our DFT code | r2scan+rvv10 (spin) | 500 | Zn4Ni4Fe4I24 | 35.109 | 14 | −235250.64231 |  | −0.618 | 0.0104 |
| Our DFT code | r2scan+rvv10 (spin) | 500 | Zn4Ni4Fe4I24 | 35.039 | 14 | −235250.60433 |  | −0.523 | 0.0040 |
| Our DFT code | r2scan+rvv10 (spin) | 500 | Zn4Ni4Fe4I24 | 35.134 | 14 | −235250.62402 |  | −0.500 | 0.0090 |
| Our DFT code | r2scan+rvv10 (spin) | 500 | Zn4Ni4Fe4I24 | 35.435 | 14 | −235250.65409 |  | −0.642 | 0.0116 |
| Our DFT code | r2scan+rvv10 (spin) | 500 | Zn4Ni4Fe4I24 | 35.215 | 14 | −235250.66253 |  | −0.584 | 0.0096 |
| Our DFT code | r2scan+rvv10 (spin) | 500 | Zn4Ni4Fe4I24 | 35.219 | 14 | −235250.66605 |  | −0.566 | 0.0094 |
| Our DFT code | r2scan+rvv10 (spin) | 500 | Zn4Ni4Fe4I24 | 33.951 | 14 | −235252.62746 | 6.0785 6.6991 | −0.882 | 0.0005 |
| Our DFT code | r2scan+rvv10 (spin) | 500 | Zn4Ni4Fe4I24 | 34.670 | 14 | −235251.71823 | 5.7702 6.3976 | −1.185 | 0.0092 |
| Our DFT code | r2scan+rvv10 (spin) | 500 | Zn4Ni4Fe4I24 | 34.493 | 14 | −235251.96929 | 5.8451 6.4777 | −1.144 | 0.0106 |
| Our DFT code | r2scan+rvv10 (spin) | 500 | Zn4Ni4Fe4I24 | 34.844 | 14 | −235251.61927 |  | −0.550 | 0.0034 |
| Our DFT code | r2scan+rvv10 (spin) | 500 | Zn4Ni4Fe4I24 | 34.957 | 14 | −235251.63625 |  | −0.567 | 0.0049 |
| Our DFT code | r2scan+rvv10 (spin) | 500 | Zn4Ni4Fe4I24 | 35.070 | 14 | −235251.63677 |  | −0.625 | 0.0056 |
| Our DFT code | r2scan+rvv10 (spin) | 500 | Zn4Ni4Fe4I24 | 35.037 | 14 | −235251.63686 |  | −0.593 | 0.0096 |
| Our DFT code | r2scan+rvv10 (spin) | 500 | Zn4Ni4Fe4I24 | 35.063 | 14 | −235251.63682 |  | −0.612 | 0.0033 |
